# A search for the whole electrode reaction for F1-1: Li4MgN2O8

Its self-consistent runs, the preliminary ones and those for corrections included. Energies and band edges depend on the cutoff and k-points, and different programs and functionals share no zero
| Program | Functional | Cutoff (eV) | Cell | Å³/atom | k-points | Energy (eV) | Pressure (GPa) | Largest force (eV/Å) |
| --- | --- | --- | --- | --- | --- | --- | --- | --- |
| VASP | r2scan+rvv10 (spin) | 500 | Li2O1 | 7.961 | 16 | −19.90133 |  | 0.0000 |
| VASP | r2scan+rvv10 | 600 | Li2O1 | 7.968 | 10 | −19.90801 | 0.002 | 0.0000 |
| VASP | r2scan+rvv10 | 600 | Li2O1 | 7.968 | 35 | −19.90823 | 0.003 | 0.0000 |
| VASP | r2scan+rvv10 (spin) | 500 | Mg1O1 | 9.263 | 16 | −15.89598 |  | 0.0000 |
| VASP | r2scan+rvv10 | 600 | Mg1O1 | 9.173 | 16 | −15.89379 | 0.041 | 0.0000 |
| VASP | r2scan+rvv10 | 600 | Mg1O1 | 9.173 | 47 | −15.89402 | 0.042 | 0.0000 |
| VASP | r2scan+rvv10 (spin) | 500 | Li2N2O6 | 9.478 | 13 | −71.46909 |  | 0.1418 |
| VASP | r2scan+rvv10 | 600 | Li2N2O6 | 9.217 | 10 | −71.52427 | 0.032 | 0.0061 |
| VASP | r2scan+rvv10 | 600 | Li2N2O6 | 9.217 | 32 | −71.52429 | −0.193 | 0.0062 |
| VASP | r2scan+rvv10 (spin) | 500 | Li6N2 | 8.394 | 12 | −45.98804 |  | 0.0185 |
| VASP | r2scan+rvv10 | 600 | Li6N2 | 8.404 | 10 | −46.01380 | 0.009 | 0.0023 |
| VASP | r2scan+rvv10 | 600 | Li6N2 | 8.404 | 36 | −46.01555 | 0.013 | 0.0033 |
| VASP | r2scan+rvv10 (spin) | 500 | Li4Mg4N4 | 10.255 | 12 | −78.08242 |  | 0.0280 |
| VASP | r2scan+rvv10 | 600 | Li4Mg4N4 | 10.253 | 12 | −78.10241 | −0.001 | 0.0172 |
| VASP | r2scan+rvv10 | 600 | Li4Mg4N4 | 10.253 | 36 | −78.10389 | 0.012 | 0.0172 |
